# A search for the whole electrode reaction for F1-1: MgHg2B12O21

Its self-consistent runs, the preliminary ones and those for corrections included. Energies and band edges depend on the cutoff and k-points, and different programs and functionals share no zero
| Program | Functional | Cutoff (eV) | Cell | Å³/atom | k-points | Energy (eV) | Pressure (GPa) | Largest force (eV/Å) |
| --- | --- | --- | --- | --- | --- | --- | --- | --- |
| VASP | r2scan+rvv10 (spin) | 500 | B8Hg2O14 | 8.171 | 12 | −290.07575 |  | 0.1028 |
| VASP | r2scan+rvv10 | 600 | B8Hg2O14 | 8.094 | 8 | −290.09501 | −0.093 | 0.0245 |
| VASP | r2scan+rvv10 | 600 | B8Hg2O14 | 8.094 | 27 | −290.09735 | −0.031 | 0.0265 |
| VASP | r2scan+rvv10 (spin) | 500 | Mg2B8O14 | 7.542 | 12 | −212.39083 |  | 0.0998 |
| VASP | r2scan+rvv10 | 600 | Mg2B8O14 | 7.494 | 8 | −212.39525 | 0.073 | 0.0077 |
| VASP | r2scan+rvv10 | 600 | Mg2B8O14 | 7.494 | 27 | −212.39613 | 0.001 | 0.0077 |
| VASP | r2scan+rvv10 (spin) | 500 | Li8B7 | 10.120 | 10 | −87.21470 |  | 0.0824 |
| VASP | r2scan+rvv10 | 600 | Li8B7 | 10.092 | 14 | −87.23189 | 0.002 | 0.0067 |
| VASP | r2scan+rvv10 | 600 | Li8B7 | 10.092 | 42 | −87.24188 | −0.116 | 0.0066 |
| VASP | r2scan+rvv10 (spin) | 500 | Li3Hg1 | 17.050 | 12 | −61.99606 |  | 0.0000 |
| VASP | r2scan+rvv10 | 600 | Li3Hg1 | 17.019 | 18 | −61.98620 | 0.031 | 0.0000 |
| VASP | r2scan+rvv10 | 600 | Li3Hg1 | 17.032 | 18 | −61.98630 | 0.006 | 0.0000 |
| VASP | r2scan+rvv10 | 600 | Li3Hg1 | 17.032 | 163 | −61.97760 | −0.168 | 0.0000 |
| VASP | r2scan+rvv10 (spin) | 500 | Li2O1 | 7.961 | 16 | −19.90133 |  | 0.0000 |
| VASP | r2scan+rvv10 | 600 | Li2O1 | 7.968 | 10 | −19.90801 | 0.002 | 0.0000 |
| VASP | r2scan+rvv10 | 600 | Li2O1 | 7.968 | 35 | −19.90823 | 0.003 | 0.0000 |
| VASP | r2scan+rvv10 (spin) | 500 | Mg1O1 | 9.263 | 16 | −15.89598 |  | 0.0000 |
| VASP | r2scan+rvv10 | 600 | Mg1O1 | 9.173 | 16 | −15.89379 | 0.041 | 0.0000 |
| VASP | r2scan+rvv10 | 600 | Mg1O1 | 9.173 | 47 | −15.89402 | 0.042 | 0.0000 |
